# A shear to the peak of the stress for F1-1: Sr3Y13Al4

Its self-consistent runs, the preliminary ones and those for corrections included. Energies and band edges depend on the cutoff and k-points, and different programs and functionals share no zero
| Program | Functional | Cutoff (eV) | Cell | Å³/atom | k-points | Energy (eV) | Pressure (GPa) | Largest force (eV/Å) |
| --- | --- | --- | --- | --- | --- | --- | --- | --- |
| Our DFT code | r2scan+rvv10 | 500 | Sr3Y13Al4 | 31.695 | 22 | −62981.10176 | −0.004 | 0.0091 |
| Our DFT code | r2scan+rvv10 | 500 | Sr3Y13Al4 | 31.695 | 48 | −62981.10869 | −0.009 | 0.0207 |
| Our DFT code | r2scan+rvv10 | 500 | Sr3Y13Al4 | 31.695 | 62 | −62981.10394 | 0.004 | 0.0007 |
| Our DFT code | r2scan+rvv10 | 500 | Sr3Y13Al4 | 32.012 | 62 | −62981.09288 | −0.378 | 0.0013 |
| Our DFT code | r2scan+rvv10 | 500 | Sr3Y13Al4 | 32.012 | 62 | −62981.08940 | −0.385 | 0.0008 |
| Our DFT code | r2scan+rvv10 | 500 | Sr3Y13Al4 | 32.012 | 62 | −62981.09204 | −0.299 | 0.0008 |
| Our DFT code | r2scan+rvv10 | 500 | Sr3Y13Al4 | 31.695 | 62 | −62981.09428 | 0.007 | 0.0007 |
| Our DFT code | r2scan+rvv10 | 500 | Sr3Y13Al4 | 31.695 | 62 | −62981.09905 | −0.004 | 0.0006 |
| Our DFT code | r2scan+rvv10 | 500 | Sr3Y13Al4 | 31.693 | 62 | −62981.10422 | −0.000 | 0.0015 |
| Our DFT code | r2scan+rvv10 | 500 | Sr3Y13Al4 | 31.686 | 62 | −62981.04161 | 0.045 | 0.0006 |
| Our DFT code | r2scan+rvv10 | 500 | Sr3Y13Al4 | 31.770 | 62 | −62981.04556 | −0.002 | 0.0007 |
| Our DFT code | r2scan+rvv10 | 500 | Sr3Y13Al4 | 31.767 | 62 | −62981.04560 | 0.001 | 0.0011 |
| Our DFT code | r2scan+rvv10 | 500 | Sr3Y13Al4 | 31.865 | 62 | −62980.95727 | 0.066 | 0.0006 |
| Our DFT code | r2scan+rvv10 | 500 | Sr3Y13Al4 | 31.927 | 62 | −62980.96285 | −0.004 | 0.0009 |
| Our DFT code | r2scan+rvv10 | 500 | Sr3Y13Al4 | 31.925 | 62 | −62980.96290 | −0.001 | 0.0014 |
